# A search for the first reaction for F1-1: Zr2Ti2Mn3Fe2Sn3F44

Its self-consistent runs, the preliminary ones and those for corrections included. Energies and band edges depend on the cutoff and k-points, and different programs and functionals share no zero
| Program | Functional | Cutoff (eV) | Cell | Å³/atom | k-points | Energy (eV) | Pressure (GPa) | Largest force (eV/Å) |
| --- | --- | --- | --- | --- | --- | --- | --- | --- |
| VASP | r2scan+rvv10 (spin) | 500 | Fe2F6 | 12.283 | 13 | −67.98417 |  | 0.0476 |
| VASP | r2scan+rvv10 (spin) | 600 | Fe2F6 | 11.911 | 10 | −68.11831 | 0.005 | 0.0015 |
| VASP | r2scan+rvv10 | 500 | Fe2F6 | 11.911 | 13 | −63.11459 |  | 0.6671 |
| VASP | r2scan+rvv10 (spin) | 500 | Fe2F6 | 11.911 | 13 | −67.98837 |  | 0.0111 |
| VASP | r2scan+rvv10 (spin) | 500 | Fe2F6 | 11.911 | 13 | −68.33049 |  | 0.1165 |
| VASP | r2scan+rvv10 (spin) | 500 | Fe4F12 | 11.911 | 16 | −136.20749 |  | 0.1382 |
| VASP | r2scan+rvv10 (spin) | 500 | Fe4F12 | 11.911 | 8 | −136.34134 |  | 0.2081 |
| VASP | r2scan+rvv10 (spin) | 500 | Fe4F12 | 11.911 | 16 | −136.43503 |  | 0.1391 |
| VASP | r2scan+rvv10 (spin) | 600 | Fe2F6 | 11.923 | 10 | −68.47519 | −0.068 | 0.0034 |
| VASP | r2scan+rvv10 (spin) | 500 | Mn4F16 | 12.759 | 8 | −160.50794 |  | 0.4167 |
| VASP | r2scan+rvv10 (spin) | 600 | Mn4F16 | 11.637 | 6 | −160.60098 | −0.051 | 0.0156 |
| VASP | r2scan+rvv10 | 500 | Mn4F16 | 11.637 | 8 | −150.71328 |  | 0.6229 |
| VASP | r2scan+rvv10 (spin) | 500 | Mn4F16 | 11.637 | 8 | −160.61194 |  | 0.0426 |
| VASP | r2scan+rvv10 (spin) | 500 | Mn4F16 | 11.637 | 10 | −160.62409 |  | 0.0873 |
| VASP | r2scan+rvv10 (spin) | 500 | Mn4F16 | 11.637 | 8 | −160.61046 |  | 0.0363 |
| VASP | r2scan+rvv10 (spin) | 500 | Mn8F32 | 11.637 | 7 | −321.16904 |  | 0.0856 |
| VASP | r2scan+rvv10 (spin) | 500 | Mn4F16 | 11.637 | 11 | −160.61376 |  | 0.0424 |
| VASP | r2scan+rvv10 (spin) | 600 | Mn4F16 | 11.637 | 27 | −160.61210 | −0.061 | 0.0689 |
| VASP | r2scan+rvv10 (spin) | 500 | Mn2F6 | 13.668 | 17 | −71.84267 |  | 0.0373 |
| VASP | r2scan+rvv10 (spin) | 600 | Mn2F6 | 12.461 | 24 | −71.87820 | −0.060 | 0.0074 |
| VASP | r2scan+rvv10 (spin) | 600 | Mn2F6 | 12.377 | 23 | −71.89518 | 0.064 | 0.0066 |
| VASP | r2scan+rvv10 (spin) | 600 | Mn2F6 | 12.377 | 68 | −71.89193 | 0.130 | 0.0760 |
| VASP | r2scan+rvv10 (spin) | 500 | Mn2F6 | 12.377 | 44 | −71.59197 |  | 1.0385 |
| VASP | r2scan+rvv10 (spin) | 500 | Mn2F6 | 12.377 | 44 | −71.88861 |  | 0.0784 |
| VASP | r2scan+rvv10 (spin) | 500 | Mn4F12 | 12.377 | 26 | −143.61460 |  | 0.4205 |
| VASP | r2scan+rvv10 (spin) | 500 | Mn4F12 | 12.377 | 26 | −143.24393 |  | 0.8805 |
| VASP | r2scan+rvv10 (spin) | 500 | Mn4F12 | 12.377 | 25 | −143.51752 |  | 0.4931 |
| VASP | r2scan+rvv10 (spin) | 500 | Mn2F6 | 12.377 | 46 | −71.87882 |  | 0.0547 |
| VASP | r2scan+rvv10 (spin) | 500 | Mn4F12 | 12.377 | 25 | −143.52435 |  | 0.5323 |
| VASP | r2scan+rvv10 (spin) | 500 | Mn2F6 | 12.377 | 46 | −71.88487 |  | 0.0517 |
| VASP | r2scan+rvv10 (spin) | 600 | Mn2F6 | 11.724 | 17 | −71.80484 | −0.011 | 0.0030 |
| VASP | r2scan+rvv10 (spin) | 600 | Mn2F6 | 12.377 | 150 | −71.89307 | 0.135 | 0.0315 |
| VASP | r2scan+rvv10 (spin) | 500 | Sn1F4 | 13.964 | 12 | −48.78320 |  | 0.0914 |
| VASP | r2scan+rvv10 | 600 | Sn1F4 | 12.741 | 12 | −48.84152 | 0.053 | 0.0199 |
| VASP | r2scan+rvv10 | 600 | Sn1F4 | 12.714 | 12 | −48.84157 | 0.002 | 0.0003 |
| VASP | r2scan+rvv10 | 600 | Sn1F4 | 12.714 | 38 | −48.84040 | −0.134 | 0.0017 |
| VASP | r2scan+rvv10 (spin) | 500 | Ti2F8 | 12.871 | 9 | −88.83157 |  | 0.1337 |
| VASP | r2scan+rvv10 | 600 | Ti2F8 | 12.195 | 9 | −88.89187 | 0.122 | 0.0317 |
| VASP | r2scan+rvv10 | 600 | Ti2F8 | 12.195 | 30 | −88.89255 | 0.163 | 0.0321 |
| VASP | r2scan+rvv10 (spin) | 500 | Zr4F16 | 12.027 | 11 | −224.07133 |  | 0.0439 |
| VASP | r2scan+rvv10 | 600 | Zr4F16 | 11.858 | 6 | −224.08646 | −0.092 | 0.0165 |
| VASP | r2scan+rvv10 | 600 | Zr4F16 | 11.858 | 32 | −224.08628 | −0.094 | 0.0166 |
| VASP | r2scan+rvv10 (spin) | 500 | Ca10F5 | 28.522 | 6 | −161.09037 |  | 0.1513 |
| VASP | r2scan+rvv10 (spin) | 600 | Ca10F5 | 28.144 | 13 | −161.16098 | 0.005 | 0.0221 |
| VASP | r2scan+rvv10 | 500 | Ca10F5 | 28.144 | 21 | −160.84768 |  | 0.0882 |
| VASP | r2scan+rvv10 (spin) | 500 | Ca10F5 | 28.144 | 21 | −161.13122 |  | 0.0373 |
| VASP | r2scan+rvv10 (spin) | 600 | Ca10F5 | 28.144 | 36 | −161.15311 | −0.016 | 0.0382 |
| VASP | r2scan+rvv10 (spin) | 500 | Ca2F6 | 11.819 | 18 | −65.28829 |  | 0.0969 |
| VASP | r2scan+rvv10 (spin) | 600 | Ca2F6 | 11.754 | 32 | −65.27925 | −0.020 | 0.0066 |
| VASP | r2scan+rvv10 | 500 | Ca2F6 | 11.754 | 48 | −65.31796 |  | 0.0132 |
| VASP | r2scan+rvv10 (spin) | 500 | Ca2F6 | 11.754 | 48 | −65.28390 |  | 0.0110 |
| VASP | r2scan+rvv10 (spin) | 500 | Ca2F6 | 11.754 | 48 | −65.28541 |  | 0.0081 |
| VASP | r2scan+rvv10 (spin) | 500 | Ca2F6 | 11.754 | 48 | −65.31796 |  | 0.0141 |
| VASP | r2scan+rvv10 (spin) | 500 | Ca4F12 | 11.754 | 42 | −130.63603 |  | 0.0121 |
| VASP | r2scan+rvv10 (spin) | 500 | Ca2F6 | 11.754 | 53 | −65.28646 |  | 0.0108 |
| VASP | r2scan+rvv10 (spin) | 500 | Ca4F12 | 11.754 | 28 | −130.64431 |  | 0.0169 |
| VASP | r2scan+rvv10 | 600 | Ca2F6 | 11.754 | 138 | −65.28955 | −0.586 | 0.0094 |
| VASP | r2scan+rvv10 (spin) | 500 | Ca1F2 | 13.533 | 10 | −30.16720 |  | 0.0000 |
| VASP | r2scan+rvv10 | 600 | Ca1F2 | 13.219 | 8 | −30.17696 | 0.033 | 0.0000 |
| VASP | r2scan+rvv10 | 600 | Ca1F2 | 13.219 | 29 | −30.17706 | 0.017 | 0.0000 |
| VASP | r2scan+rvv10 (spin) | 500 | Ca4F8 | 12.305 | 12 | −120.42224 |  | 0.0464 |
| VASP | r2scan+rvv10 | 600 | Ca4F8 | 12.062 | 10 | −120.42164 | −0.067 | 0.0078 |
| VASP | r2scan+rvv10 | 600 | Ca4F8 | 12.062 | 36 | −120.42181 | −0.010 | 0.0057 |
| VASP | r2scan+rvv10 (spin) | 500 | Ca2F4 | 15.940 | 12 | −59.77253 |  | 0.0643 |
| VASP | r2scan+rvv10 | 600 | Ca2F4 | 15.615 | 9 | −59.76114 | 0.026 | 0.0021 |
| VASP | r2scan+rvv10 | 600 | Ca2F4 | 15.615 | 33 | −59.76117 | 0.016 | 0.0021 |
| VASP | r2scan+rvv10 (spin) | 500 | Ca1Mn1F6 | 13.900 | 10 | −71.12759 |  | 0.0667 |
| VASP | r2scan+rvv10 (spin) | 600 | Ca1Mn1F6 | 13.026 | 6 | −71.17619 | 0.319 | 0.0329 |
| VASP | r2scan+rvv10 | 500 | Ca1Mn1F6 | 13.026 | 10 | −68.12047 |  | 0.0571 |
| VASP | r2scan+rvv10 (spin) | 500 | Ca1Mn1F6 | 13.026 | 10 | −71.17458 |  | 0.0360 |
| VASP | r2scan+rvv10 (spin) | 500 | Ca2Mn2F12 | 13.026 | 20 | −142.31212 |  | 0.0553 |
| VASP | r2scan+rvv10 (spin) | 500 | Ca1Mn1F6 | 13.026 | 14 | −71.17091 |  | 0.0377 |
| VASP | r2scan+rvv10 (spin) | 500 | Ca2Mn2F12 | 13.026 | 5 | −142.35404 |  | 0.0384 |
| VASP | r2scan+rvv10 (spin) | 600 | Ca1Mn1F6 | 13.026 | 40 | −71.17784 | 0.282 | 0.0343 |
| VASP | r2scan+rvv10 (spin) | 500 | Ca1Sn1F6 | 17.771 | 10 | −79.53949 |  | 0.0591 |
| VASP | r2scan+rvv10 | 600 | Ca1Sn1F6 | 14.947 | 6 | −79.58835 | 0.066 | 0.0076 |
| VASP | r2scan+rvv10 | 600 | Ca1Sn1F6 | 14.957 | 6 | −79.58875 | −0.007 | 0.0005 |
| VASP | r2scan+rvv10 | 600 | Ca1Sn1F6 | 14.957 | 35 | −79.58876 | −0.038 | 0.0007 |
| VASP | r2scan+rvv10 (spin) | 500 | Fe2F6 | 13.007 | 13 | −67.94432 |  | 0.0403 |
| VASP | r2scan+rvv10 (spin) | 600 | Fe2F6 | 11.873 | 6 | −68.11640 | −0.013 | 0.0040 |
| VASP | r2scan+rvv10 | 500 | Fe2F6 | 11.873 | 13 | −63.12322 |  | 0.6766 |
| VASP | r2scan+rvv10 (spin) | 500 | Fe2F6 | 11.873 | 13 | −67.98803 |  | 0.0093 |
| VASP | r2scan+rvv10 (spin) | 500 | Fe2F6 | 11.873 | 13 | −68.32912 |  | 0.1212 |
| VASP | r2scan+rvv10 (spin) | 500 | Fe4F12 | 11.873 | 16 | −136.19922 |  | 0.1388 |
| VASP | r2scan+rvv10 (spin) | 500 | Fe4F12 | 11.873 | 8 | −136.33968 |  | 0.2048 |
| VASP | r2scan+rvv10 (spin) | 500 | Fe4F12 | 11.873 | 16 | −136.42641 |  | 0.1443 |
| VASP | r2scan+rvv10 (spin) | 600 | Fe2F6 | 12.008 | 10 | −68.47363 | −0.001 | 0.0001 |
| VASP | r2scan+rvv10 (spin) | 500 | Sn1Ca1F6 | 14.961 | 10 | −79.58995 |  | 0.0367 |
| VASP | r2scan+rvv10 | 600 | Sn1Ca1F6 | 14.957 | 6 | −79.58867 | 0.009 | 0.0013 |
| VASP | r2scan+rvv10 | 600 | Sn1Ca1F6 | 14.957 | 35 | −79.58883 | −0.029 | 0.0016 |
| VASP | r2scan+rvv10 (spin) | 500 | Ca2Ti4F20 | 14.993 | 6 | −238.91287 |  | 0.0516 |
| VASP | r2scan+rvv10 | 600 | Ca2Ti4F20 | 14.648 | 6 | −238.94200 | −0.076 | 0.0016 |
| VASP | r2scan+rvv10 | 600 | Ca2Ti4F20 | 14.648 | 16 | −238.94387 | −0.070 | 0.0098 |
| VASP | r2scan+rvv10 (spin) | 500 | Zr6Fe2F30 | 11.983 | 6 | −404.17140 |  | 0.0528 |
| VASP | r2scan+rvv10 (spin) | 600 | Zr6Fe2F30 | 11.826 | 4 | −404.34215 | −0.050 | 0.0142 |
| VASP | r2scan+rvv10 | 500 | Zr6Fe2F30 | 11.826 | 6 | −398.24240 |  | 1.0083 |
| VASP | r2scan+rvv10 (spin) | 500 | Zr6Fe2F30 | 11.826 | 6 | −404.20883 |  | 0.0393 |
| VASP | r2scan+rvv10 (spin) | 500 | Zr6Fe2F30 | 11.826 | 6 | −404.20890 |  | 0.0350 |
| VASP | r2scan+rvv10 (spin) | 600 | Zr6Fe2F30 | 11.826 | 12 | −404.34462 | −0.065 | 0.0152 |
